# A search for the first reaction for F1-1: Si4SnPbO12

Its self-consistent runs, the preliminary ones and those for corrections included. Energies and band edges depend on the cutoff and k-points, and different programs and functionals share no zero
| Program | Functional | Cutoff (eV) | Cell | Å³/atom | k-points | Energy (eV) | Pressure (GPa) | Largest force (eV/Å) |
| --- | --- | --- | --- | --- | --- | --- | --- | --- |
| VASP | r2scan+rvv10 (spin) | 500 | Pb4O8 | 13.766 | 12 | −280.52126 |  | 0.0441 |
| VASP | r2scan+rvv10 | 600 | Pb4O8 | 13.588 | 16 | −280.52996 | −0.017 | 0.0040 |
| VASP | r2scan+rvv10 | 600 | Pb4O8 | 13.588 | 63 | −280.52738 | −0.116 | 0.0038 |
| VASP | r2scan+rvv10 (spin) | 500 | Si3O6 | 12.652 | 13 | −88.07432 |  | 0.0494 |
| VASP | r2scan+rvv10 | 600 | Si3O6 | 12.206 | 7 | −88.09408 | −0.076 | 0.0245 |
| VASP | r2scan+rvv10 | 600 | Si3O6 | 12.206 | 27 | −88.09413 | −0.072 | 0.0242 |
| VASP | r2scan+rvv10 (spin) | 500 | Sn2O4 | 12.091 | 15 | −83.33456 |  | 0.0493 |
| VASP | r2scan+rvv10 | 600 | Sn2O4 | 12.034 | 12 | −83.33603 | −0.226 | 0.0032 |
| VASP | r2scan+rvv10 | 600 | Sn2O4 | 12.034 | 42 | −83.34061 | −0.148 | 0.0051 |
| VASP | r2scan+rvv10 | 600 | C1O2 | 650.000 | 1 | −25.19194 | −0.000 | 0.0065 |
| VASP | r2scan+rvv10 | 600 | C1O2 | 650.000 | 1 | −25.19194 | −0.000 | 0.0066 |
| VASP | r2scan+rvv10 (spin) | 500 | C4O8 | 17.268 | 4 | −101.83379 |  | 0.3835 |
| VASP | r2scan+rvv10 | 600 | C4O8 | 13.412 | 4 | −102.13508 | −0.073 | 0.0234 |
| VASP | r2scan+rvv10 | 600 | C4O8 | 13.446 | 4 | −102.13466 | −0.009 | 0.0006 |
| VASP | r2scan+rvv10 | 600 | C4O8 | 13.446 | 15 | −102.13500 | −0.185 | 0.0004 |
| VASP | r2scan+rvv10 (spin) | 500 | C4O8 | 14.733 | 6 | −102.00402 |  | 0.3249 |
| VASP | r2scan+rvv10 | 600 | C4O8 | 13.441 | 4 | −102.13432 | −0.039 | 0.0099 |
| VASP | r2scan+rvv10 | 600 | C4O8 | 13.441 | 15 | −102.13514 | −0.208 | 0.0097 |
| VASP | r2scan+rvv10 (spin) | 500 | C2O4 | 14.759 | 18 | −50.96311 |  | 0.3321 |
| VASP | r2scan+rvv10 | 600 | C2O4 | 13.429 | 15 | −51.01568 | −0.078 | 0.0307 |
| VASP | r2scan+rvv10 | 600 | C2O4 | 13.429 | 60 | −51.01582 | −0.233 | 0.0301 |
| VASP | r2scan+rvv10 (spin) | 500 | Pb4C4O12 | 13.614 | 10 | −361.38437 |  | 0.2284 |
| VASP | r2scan+rvv10 | 600 | Pb4C4O12 | 13.218 | 8 | −361.49180 | 0.050 | 0.0084 |
| VASP | r2scan+rvv10 | 600 | Pb4C4O12 | 13.218 | 24 | −361.49239 | −0.046 | 0.0097 |
| VASP | r2scan+rvv10 (spin) | 500 | Sn12O24 | 12.013 | 6 | −499.65001 |  | 0.0407 |
| VASP | r2scan+rvv10 | 600 | Sn12O24 | 11.934 | 6 | −499.66321 | 0.078 | 0.0116 |
| VASP | r2scan+rvv10 | 600 | Sn12O24 | 11.934 | 18 | −499.67824 | 0.055 | 0.0099 |
| VASP | r2scan+rvv10 (spin) | 500 | Pb4C4O12 | 13.631 | 11 | −361.32243 |  | 0.4361 |
| VASP | r2scan+rvv10 | 600 | Pb4C4O12 | 13.226 | 7 | −361.49116 | 0.038 | 0.0110 |
| VASP | r2scan+rvv10 | 600 | Pb4C4O12 | 13.226 | 30 | −361.49256 | −0.079 | 0.0125 |
